# A molecule's splitting by DFT for S24: Zn4HI7

Its self-consistent runs, the preliminary ones and those for corrections included. Energies and band edges depend on the cutoff and k-points, and different programs and functionals share no zero. A gap that is reported also takes in k-points off these meshes
| Program | Functional | Cutoff (eV) | Cell | Å³/atom | k-points | Energy (eV) | Band edges on its mesh (eV) | Pressure (GPa) | Largest force (eV/Å) |
| --- | --- | --- | --- | --- | --- | --- | --- | --- | --- |
| Our DFT code | r2scan | 500 | Zn8H2I14 | 35.831 | 7 | −132044.09870 | 3.2136 6.7353 | 0.501 | 0.0344 |
| Our DFT code | r2scan | 500 | Zn8H2I14 | 35.831 | 7 | −132044.10020 | 3.2106 6.7473 | 0.569 | 0.0009 |
| Our DFT code | r2scan | 500 | Zn8H2I14 | 35.831 | 18 | −132044.10180 | 3.2105 6.7472 | 0.567 | 0.0009 |
| Our DFT code | r2scan | 500 | I14Zn8H2 | 99.987 | 4 | −132042.35526 | −2.6351 0.5089 | 0.043 | 0.0147 |
| Our DFT code | r2scan | 500 | H2 | 975.000 | 1 | −31.89133 | −10.8017 0.0955 | 0.000 | 0.0074 |
| Our DFT code | r2scan | 500 | I14Zn8H4 | 92.295 | 4 | −132072.15677 | −2.3991 −0.1632 | −0.032 | 0.5459 |
| Our DFT code | r2scan | 500 | I14Zn8H2 | 99.987 | 4 | −132042.35526 | −2.6352 0.5088 | 0.043 | 0.0146 |
| Our DFT code | r2scan | 500 | I14Zn8H4 | 92.295 | 4 | −132072.16552 | −2.4307 −0.1475 | −0.043 | 0.5279 |
| Our DFT code | r2scan | 500 | I14Zn8H4 | 92.295 | 4 | −132072.17550 | −2.4162 −0.1417 | −0.034 | 0.5641 |
| Our DFT code | r2scan | 500 | I14Zn8H4 | 92.295 | 4 | −132074.27702 | −2.6174 0.5318 | 0.038 | 0.0996 |
| Our DFT code | r2scan | 500 | I14Zn8H4 | 92.295 | 4 | −132074.28671 | −2.6108 0.5372 | 0.031 | 0.0787 |
| Our DFT code | r2scan | 500 | I14Zn8H4 | 92.295 | 4 | −132074.30016 | −2.6064 0.5449 | 0.029 | 0.0733 |
| Our DFT code | r2scan | 500 | I14Zn8H4 | 92.295 | 4 | −132074.31795 | −2.5980 0.5567 | 0.032 | 0.0504 |
| Our DFT code | r2scan | 500 | I14Zn8H4 | 92.295 | 4 | −132074.33409 | −2.5865 0.5681 | 0.034 | 0.0571 |
| Our DFT code | r2scan | 500 | I14Zn8H4 | 92.295 | 4 | −132074.34202 | −2.5738 0.5770 | 0.036 | 0.0594 |
| Our DFT code | r2scan | 500 | I14Zn8H4 | 92.295 | 4 | −132074.23276 | −2.6196 0.5280 | 0.053 | 0.3962 |
| Our DFT code | r2scan | 500 | I14Zn8H4 | 92.295 | 4 | −132074.22360 | −2.6375 0.5232 | 0.026 | 1.1078 |
| Our DFT code | r2scan | 500 | I14Zn8H4 | 92.295 | 4 | −132074.24741 | −2.6159 0.5273 | 0.052 | 0.0579 |
| Our DFT code | r2scan | 500 | I14Zn8H4 | 92.295 | 4 | −132074.10444 | −2.6350 0.5253 | −0.004 | 2.5596 |
| Our DFT code | r2scan | 500 | I14Zn8H4 | 92.295 | 4 | −132074.34585 | −2.5641 0.5878 | 0.038 | 0.0422 |
| Our DFT code | r2scan | 500 | I14Zn8H4 | 92.295 | 4 | −132073.05012 | −2.7545 0.2872 | −0.021 | 0.3840 |
| Our DFT code | r2scan | 500 | I14Zn8H4 | 92.295 | 6 | −132072.19622 | −2.4300 −0.1476 | −0.049 | 0.5280 |
| Our DFT code | r2scan | 500 | I14Zn8H2 | 99.987 | 6 | −132042.38628 | −2.6348 0.5077 | 0.037 | 0.0247 |
| Our DFT code | r2scan | 500 | I14Zn8H2 | 99.987 | 4 | −132042.35464 | −2.6344 0.5076 | 0.041 | 0.0276 |
| Our DFT code | r2scan | 500 | I14Zn8H4 | 92.295 | 6 | −132074.37715 | −2.5638 0.5866 | 0.032 | 0.0421 |
| Our DFT code | r2scan | 500 | I14Zn8H4 | 92.295 | 6 | −132073.08306 | −2.7540 0.2863 | −0.028 | 0.3849 |
